# A search for the first reaction for S1: Ce3Tl2Zn2O9

Its self-consistent runs, the preliminary ones and those for corrections included. Energies and band edges depend on the program, functional, cutoff and k-points. VASP's pressures are less well converged than its energies
| Program | Functional | Cutoff (eV) | Cell | Å³/atom | k-points | Energy (eV) | Pressure (GPa) | Largest force (eV/Å) |
| --- | --- | --- | --- | --- | --- | --- | --- | --- |
| VASP | r2scan+rvv10 (spin) | 500 | Ce1O2 | 13.376 | 10 | −53.44395 |  | 0.0000 |
| VASP | r2scan+rvv10 | 600 | Ce1O2 | 13.320 | 8 | −53.45050 | −0.011 | 0.0000 |
| VASP | r2scan+rvv10 | 600 | Ce1O2 | 13.320 | 29 | −53.45073 | −0.040 | 0.0000 |
| VASP | r2scan+rvv10 (spin) | 500 | Tl4O2 | 23.968 | 8 | −226.03587 |  | 0.0510 |
| VASP | r2scan+rvv10 | 600 | Tl4O2 | 22.494 | 8 | −226.08005 | −0.036 | 0.0065 |
| VASP | r2scan+rvv10 | 600 | Tl4O2 | 22.494 | 21 | −226.05243 | 0.112 | 0.0413 |
| VASP | r2scan+rvv10 (spin) | 500 | Zn2O2 | 11.788 | 21 | −35.15906 |  | 0.0176 |
| VASP | r2scan+rvv10 | 600 | Zn2O2 | 11.757 | 10 | −35.15202 | −0.087 | 0.0009 |
| VASP | r2scan+rvv10 | 600 | Zn2O2 | 11.757 | 48 | −35.15797 | −0.015 | 0.0007 |
| VASP | r2scan+rvv10 (spin, 4f in the core) | 500 | Nd6Ga2O12 | 14.943 | 8 | −333.26999 |  | 0.2435 |
| VASP | r2scan+rvv10 (4f in the core) | 600 | Nd6Ga2O12 | 14.801 | 7 | −333.28641 | 0.045 | 0.0223 |
| VASP | r2scan+rvv10 (4f in the core) | 600 | Nd6Ga2O12 | 14.801 | 19 | −333.28745 | 0.073 | 0.0185 |
| VASP | r2scan+rvv10 (spin, 4f in the core) | 500 | Nd12Ga20O48 | 12.300 | 3 | −1070.09643 |  | 0.1893 |
| VASP | r2scan+rvv10 (4f in the core) | 600 | Nd12Ga20O48 | 12.229 | 3 | −1070.21489 | −0.044 | 0.0008 |
| VASP | r2scan+rvv10 (4f in the core) | 600 | Nd12Ga20O48 | 12.229 | 4 | −1070.21904 | −0.029 | 0.0009 |
| VASP | r2scan+rvv10 (spin, 4f in the core) | 500 | Nd4Ga4O12 | 11.481 | 10 | −289.73471 |  | 0.3132 |
| VASP | r2scan+rvv10 (4f in the core) | 600 | Nd4Ga4O12 | 11.513 | 8 | −289.84836 | 0.055 | 0.0317 |
| VASP | r2scan+rvv10 (4f in the core) | 600 | Nd4Ga4O12 | 11.513 | 26 | −289.85305 | 0.062 | 0.0304 |
| VASP | r2scan+rvv10 (spin, 4f in the core) | 500 | Nd2Ga2O6 | 11.470 | 10 | −144.76984 |  | 0.2583 |
| VASP | r2scan+rvv10 (4f in the core) | 600 | Nd2Ga2O6 | 11.413 | 6 | −144.80621 | 0.154 | 0.0061 |
| VASP | r2scan+rvv10 (4f in the core) | 600 | Nd2Ga2O6 | 11.413 | 32 | −144.81270 | 0.140 | 0.0122 |
| VASP | r2scan+rvv10 (spin, 4f in the core) | 500 | Nd6Ga6O18 | 13.549 | 6 | −431.05804 |  | 0.2439 |
| VASP | r2scan+rvv10 (4f in the core) | 600 | Nd6Ga6O18 | 13.409 | 6 | −431.11193 | 0.053 | 0.0176 |
| VASP | r2scan+rvv10 (4f in the core) | 600 | Nd6Ga6O18 | 13.409 | 10 | −431.11243 | 0.055 | 0.0176 |
